# Inelastic neutron scattering: NaCr3Cl8O, polymorph S34

The nominal charges in NaCr3Cl8O are Na +1, Cr +3, Cl -1 and O -2.

Inelastic neutron scattering of polymorph S34: peaks of a powder's coherent one-phonon spectrum at 20 K, from the learned potential's phonons, averaged over Q from 2 to 10 1/Å
A peak is a bin, 1.08 meV wide, that stands over three combined standard errors above the dip between it and any higher one. The search starts after the first bin that lies wholly above 0.1 THz, and at most the ten highest are listed.
| Energy (meV) | THz | S (fm² per meV and atom) | Standard error of S over ten batches of directions |
| --- | --- | --- | --- |
| 8.1 | 1.96 | 0.2866 | ±0.0119 |
| 15.7 | 3.79 | 0.2657 | ±0.0055 |
| 27.5 | 6.66 | 0.1075 | ±0.0023 |
| 30.8 | 7.44 | 0.2032 | ±0.0048 |
| 34.0 | 8.22 | 0.1853 | ±0.0035 |
| 37.3 | 9.01 | 0.1037 | ±0.0025 |
| 41.6 | 10.05 | 0.0491 | ±0.0011 |
| 43.7 | 10.57 | 0.0413 | ±0.0009 |
| 75.0 | 18.15 | 0.0386 | ±0.0005 |
| 80.4 | 19.45 | 0.0224 | ±0.0009 |

Limits and warnings
The bars cover the sampling alone. Incoherent scattering, absorption, scattering by several phonons and the modes' widths are left out, as is which Q and E an instrument can reach.
In S34 55% of the rms force at 300 K isn't harmonic, so its values at that temperature and above are rough.
For Na in S34 65% of the rms force isn't harmonic at 100 K, so that element's motion is rough from there.
No separate long-range electric term is added to the phonons, so the splitting of longitudinal from transverse optical modes is missing at Γ and rough near it.
The potential has no spins, and magnetic scattering is left out.

Wall time and hardware
The phonons, the pair distributions and the neutron spectra together, in the learned potential, for S34 (26 atoms in the cell): 13 s on one H100 and 20 CPU cores, both shared with up to five other calculations.
